# More states and competing phases in DFT: ZnSb12O19

DFT here is VASP in r²SCAN+rVV10.

ZnSb2O6, as DFT relaxed it:
P42/mnm; a 4.672, b 4.672, c 9.299, α 90.0, β 90.0, γ 90.0
Zn 2a 0.000 0.000 0.000
Sb 4e 0.500 0.500 0.832
O 8j 0.699 0.699 0.673
O 4f 0.310 0.310 0.000
Zn has 6 O at 2.05–2.08 Å; Sb has 6 O at 1.98–2.00 Å.

The relaxation of ZnSb2O6 on the coarser k-mesh, printed by the script:
step   energy/eV  volume/Å³  force/(eV/Å)  pressure/GPa  cycles
   1  -217.31919    204.411        0.0776        -1.379      12
   2  -217.32692    203.023        0.0049          0.11      12

VASP's OSZICAR for ZnSb2O6, on the final 5×5×3 k-mesh:
       N       E                     dE             d eps       ncg     rms          rms(c)
DAV:   1    -0.217336680306E+03   -0.21734E+03   -0.39979E+00  4920   0.290E+01    0.212E+00
DAV:   2    -0.217326030037E+03    0.10650E-01   -0.41990E-01  4896   0.180E+01    0.793E-01
DAV:   3    -0.217327764071E+03   -0.17340E-02   -0.79156E-02  4992   0.493E+00    0.477E-01
DAV:   4    -0.217329041927E+03   -0.12779E-02   -0.14197E-02  4992   0.166E+00    0.350E-01
DAV:   5    -0.217329341739E+03   -0.29981E-03   -0.28292E-03  4992   0.859E-01    0.267E-01
DAV:   6    -0.217329251368E+03    0.90371E-04   -0.11093E-03  4992   0.847E-01    0.178E-02
DAV:   7    -0.217329269149E+03   -0.17781E-04   -0.21626E-04  4944   0.310E-01    0.153E-02
DAV:   8    -0.217329269012E+03    0.13654E-06   -0.31825E-05  3336   0.832E-02
   1 F= -.21732927E+03 E0= -.21732927E+03  d E =-.520211E-28

SbO2, as DFT relaxed it:
C2/c; a 12.095, b 4.851, c 5.379, α 90.0, β 104.8, γ 90.0
Sb 4e 0.000 0.717 0.250
Sb 4d 0.250 0.250 0.500
O 8f 0.406 0.088 0.534
O 8f 0.308 0.558 0.330
Sb has 4 or 6 O at 1.97–2.21 Å.

The relaxation of SbO2 on the coarser k-mesh, printed by the script:
step   energy/eV  volume/Å³  force/(eV/Å)  pressure/GPa  cycles
   1  -166.11003    154.881         0.051        -1.484      11
   2    -166.117    151.796        0.0695         0.104      10
   3  -166.12008    151.996        0.0411         0.566      13
   4  -166.12313    152.565        0.0102         0.021      11

VASP's OSZICAR for SbO2, on the final 5×5×4 k-mesh:
       N       E                     dE             d eps       ncg     rms          rms(c)
DAV:   1    -0.166784874614E+03   -0.16678E+03   -0.55407E+00 14364   0.530E+01    0.559E+00
DAV:   2    -0.166108460724E+03    0.67641E+00   -0.16010E+00 13772   0.416E+01    0.103E+00
DAV:   3    -0.166123611612E+03   -0.15151E-01   -0.39398E-01 14476   0.667E+00    0.105E+00
DAV:   4    -0.166123408431E+03    0.20318E-03   -0.19935E-02 14460   0.222E+00    0.103E+00
DAV:   5    -0.166124745629E+03   -0.13372E-02   -0.36490E-03 14476   0.119E+00    0.259E-01
DAV:   6    -0.166123670432E+03    0.10752E-02   -0.34401E-03 13700   0.178E+00    0.130E-01
DAV:   7    -0.166123694582E+03   -0.24150E-04   -0.53338E-04 14332   0.281E-01    0.898E-02
DAV:   8    -0.166123701610E+03   -0.70277E-05   -0.16255E-05  8036   0.975E-02    0.650E-02
DAV:   9    -0.166123686391E+03    0.15218E-04   -0.27451E-05  8484   0.116E-01    0.327E-02
DAV:  10    -0.166123687373E+03   -0.98179E-06   -0.34972E-06  6156   0.563E-02
   1 F= -.16612369E+03 E0= -.16612369E+03  d E =-.152019E-30

Sb4O7, as DFT relaxed it:
P-1; a 6.587, b 7.329, c 7.370, α 67.3, β 84.7, γ 75.7
Sb 1b 0.000 0.000 0.500
Sb 2i 0.462 0.021 0.741
Sb 1a 0.000 0.000 0.000
Sb 2i 0.755 0.473 0.096
Sb 2i 0.282 0.550 0.365
O 2i 0.517 0.590 0.792
O 2i 0.792 0.848 0.138
O 2i 0.714 0.955 0.478
O 2i 0.486 0.321 0.615
O 2i 0.210 0.745 0.019
O 2i 0.906 0.294 0.346
O 2i 0.116 0.942 0.264
Sb has 3 to 6 O at 1.94–2.42 Å.

The relaxation of Sb4O7 on the coarser k-mesh, printed by the script:
step   energy/eV  volume/Å³  force/(eV/Å)  pressure/GPa  cycles
   1  -315.25809    329.302        0.2031        -0.691      10
   2  -315.31131     322.74        0.2036         0.122      13
   3  -315.38972    320.217        0.1919         0.207      11
   4  -315.43819    317.901        0.1122         0.286      11
   5  -315.44159     318.68         0.092         0.045      11
   6  -315.44443     319.06        0.0576        -0.079      11
   7  -315.44562    319.072        0.0171        -0.124      10
   8  -315.44507    317.812        0.0332         0.215      12
   9  -315.44593    318.249        0.0146          0.02      14

VASP's OSZICAR for Sb4O7, on the final 4×4×4 k-mesh:
       N       E                     dE             d eps       ncg     rms          rms(c)
DAV:   1    -0.315766580467E+03   -0.31577E+03   -0.10752E+01 17360   0.429E+01    0.461E+00
DAV:   2    -0.315440807646E+03    0.32577E+00   -0.10659E+00 17584   0.212E+01    0.302E+00
DAV:   3    -0.315456869976E+03   -0.16062E-01   -0.25036E-01 18384   0.387E+00    0.157E+00
DAV:   4    -0.315458893594E+03   -0.20236E-02   -0.30613E-02 18544   0.352E+00    0.637E-01
DAV:   5    -0.315457641427E+03    0.12522E-02   -0.64126E-03 18216   0.142E+00    0.119E-01
DAV:   6    -0.315457603060E+03    0.38367E-04   -0.15973E-03 17688   0.488E-01    0.442E-02
DAV:   7    -0.315457590272E+03    0.12788E-04   -0.12203E-04 14064   0.179E-01    0.148E-02
DAV:   8    -0.315457592337E+03   -0.20646E-05   -0.31322E-05  8840   0.877E-02
   1 F= -.31545759E+03 E0= -.31545759E+03  d E =-.953105E-25

Sb, as DFT relaxed it:
R-3m; a 4.335, b 4.335, c 11.390, α 90.0, β 90.0, γ 120.0
Sb 6c 0.000 0.000 0.733
Sb has 6 neighbours at 2.92–3.39 Å.

The relaxation of Sb on the coarser k-mesh, printed by the script:
step  energy/eV  volume/Å³  force/(eV/Å)  pressure/GPa  cycles
   1  -50.66939     62.534        0.0148        -0.148      10
   2  -50.66781      61.29        0.0093         0.607       9
   3  -50.66974     62.091        0.0198         0.028      12
   4  -50.65964     62.091         0.086        -0.042      10
   5  -50.65835     60.854        0.0974         0.698       9
   6  -50.66031     61.625        0.0182         0.096      10
   7  -50.66063     61.627        0.0001         0.216       9
   8  -50.66037     61.971        0.0112        -0.228      13
   9  -50.66061     61.793        0.0006        -0.081      10

VASP's OSZICAR for Sb, on the final 9×11×9 k-mesh:
       N       E                     dE             d eps       ncg     rms          rms(c)
DAV:   1    -0.506499472018E+02   -0.50650E+02   -0.65481E-01 42592   0.145E+01    0.455E-01
DAV:   2    -0.506576965767E+02   -0.77494E-02   -0.40275E-02 48028   0.234E+00    0.373E-01
DAV:   3    -0.506608784065E+02   -0.31818E-02   -0.51108E-03 41968   0.764E-01    0.611E-02
DAV:   4    -0.506609695482E+02   -0.91142E-04   -0.60914E-04 47404   0.322E-01    0.391E-02
DAV:   5    -0.506609647141E+02    0.48341E-05   -0.87522E-05 46528   0.212E-01    0.782E-03
DAV:   6    -0.506609698144E+02   -0.51003E-05   -0.42293E-06 26932   0.511E-02    0.580E-03
DAV:   7    -0.506609672386E+02    0.25759E-05   -0.16334E-06 25792   0.244E-02    0.179E-03
DAV:   8    -0.506609681862E+02   -0.94761E-06   -0.28964E-07 19812   0.286E-02    0.774E-04
DAV:   9    -0.506609680963E+02    0.89950E-07   -0.18806E-07 18836   0.111E-02
   1 F= -.50660968E+02 E0= -.50660613E+02  d E =-.710955E-03
